# A search for the whole electrode reaction for F2-1: NaZn6Cu6Ag5I24

Its self-consistent runs, the preliminary ones and those for corrections included. Energies and band edges depend on the cutoff and k-points, and different programs and functionals share no zero
| Program | Functional | Cutoff (eV) | Cell | Å³/atom | k-points | Energy (eV) | Pressure (GPa) | Largest force (eV/Å) |
| --- | --- | --- | --- | --- | --- | --- | --- | --- |
| VASP | r2scan+rvv10 (spin) | 500 | Ag4I4 | 34.133 | 8 | −174.39023 |  | 0.0677 |
| VASP | r2scan+rvv10 | 600 | Ag4I4 | 32.146 | 4 | −174.52116 | 0.008 | 0.0123 |
| VASP | r2scan+rvv10 | 600 | Ag4I4 | 32.146 | 16 | −174.55678 | −0.103 | 0.0193 |
| VASP | r2scan+rvv10 (spin) | 500 | Cu4I5 | 29.378 | 6 | −165.82488 |  | 0.0361 |
| VASP | r2scan+rvv10 | 600 | Cu4I5 | 28.628 | 9 | −165.85680 | 0.071 | 0.0011 |
| VASP | r2scan+rvv10 (spin) | 500 | Cu4I5 | 28.628 | 11 | −165.85617 |  | 0.0046 |
| VASP | r2scan+rvv10 | 500 | Cu4I5 | 28.628 | 11 | −165.85617 |  | 0.0046 |
| VASP | r2scan+rvv10 (spin) | 500 | Cu4I5 | 28.628 | 18 | −165.85475 |  | 0.0070 |
| VASP | r2scan+rvv10 | 600 | Cu4I5 | 28.628 | 31 | −165.84514 | −0.146 | 0.0064 |
| VASP | r2scan+rvv10 (spin) | 500 | Na1I1 | 33.328 | 8 | −30.57455 |  | 0.0000 |
| VASP | r2scan+rvv10 | 600 | Na1I1 | 32.666 | 8 | −30.57721 | 0.014 | 0.0000 |
| VASP | r2scan+rvv10 | 600 | Na1I1 | 32.666 | 20 | −30.58270 | −0.016 | 0.0000 |
| VASP | r2scan+rvv10 (spin) | 500 | Zn16I32 | 40.875 | 3 | −946.56998 |  | 0.0246 |
| VASP | r2scan+rvv10 | 600 | Zn16I32 | 36.972 | 3 | −947.02757 | 0.019 | 0.0020 |
| VASP | r2scan+rvv10 | 600 | Zn16I32 | 36.972 | 5 | −947.13547 | −0.045 | 0.0117 |
| VASP | r2scan+rvv10 (spin) | 500 | Li16Ag10 | 16.644 | 4 | −255.78472 |  | 0.0268 |
| VASP | r2scan+rvv10 | 600 | Li16Ag10 | 16.288 | 4 | −256.07207 | 0.005 | 0.0150 |
| VASP | r2scan+rvv10 (spin) | 500 | Li16Ag10 | 16.288 | 8 | −255.66946 |  | 0.0608 |
| VASP | r2scan+rvv10 | 500 | Li16Ag10 | 16.288 | 8 | −255.66945 |  | 0.0631 |
| VASP | r2scan+rvv10 | 600 | Li16Ag10 | 16.288 | 10 | −255.95654 | 0.003 | 0.0563 |
| VASP | r2scan+rvv10 (spin) | 500 | Li1I1 | 26.575 | 10 | −31.13830 |  | 0.0000 |
| VASP | r2scan+rvv10 | 600 | Li1I1 | 26.802 | 8 | −31.13117 | −0.007 | 0.0000 |
| VASP | r2scan+rvv10 | 600 | Li1I1 | 26.802 | 20 | −31.14551 | −0.154 | 0.0000 |
| VASP | r2scan+rvv10 (spin) | 500 | Zn1Ag1Li2 | 15.149 | 8 | −35.94102 |  | 0.0000 |
| VASP | r2scan+rvv10 (spin) | 600 | Zn1Ag1Li2 | 14.956 | 10 | −35.99622 | 0.007 | 0.0000 |
| VASP | r2scan+rvv10 | 500 | Zn1Ag1Li2 | 14.956 | 20 | −36.03407 |  | 0.0000 |
| VASP | r2scan+rvv10 (spin) | 500 | Zn1Ag1Li2 | 14.956 | 20 | −36.03407 |  | 0.0000 |
| VASP | r2scan+rvv10 (spin) | 600 | Zn1Ag1Li2 | 14.956 | 72 | −36.05594 | −0.057 | 0.0000 |
| VASP | r2scan+rvv10 (spin) | 600 | Zn1Ag1Li2 | 14.956 | 72 | −36.05594 | −0.062 | 0.0000 |
| VASP | r2scan+rvv10 (spin) | 500 | Li2Zn1Cu3 | 13.658 | 13 | −48.55811 |  | 0.0110 |
| VASP | r2scan+rvv10 | 600 | Li2Zn1Cu3 | 13.602 | 16 | −48.75433 | −0.027 | 0.0115 |
| VASP | r2scan+rvv10 (spin) | 500 | Li2Zn1Cu3 | 13.602 | 44 | −48.76228 |  | 0.0016 |
| VASP | r2scan+rvv10 | 500 | Li2Zn1Cu3 | 13.602 | 44 | −48.76228 |  | 0.0016 |
| VASP | r2scan+rvv10 | 600 | Li2Zn1Cu3 | 13.602 | 65 | −48.74583 | −0.034 | 0.0014 |
| VASP | r2scan+rvv10 (spin) | 500 | Li6Ag4 | 16.221 | 11 | −100.52936 |  | 0.1131 |
| VASP | r2scan+rvv10 | 600 | Li6Ag4 | 15.980 | 18 | −100.65632 | 0.023 | 0.0045 |
| VASP | r2scan+rvv10 (spin) | 500 | Li6Ag4 | 15.980 | 42 | −100.55672 |  | 0.0578 |
| VASP | r2scan+rvv10 | 500 | Li6Ag4 | 15.980 | 42 | −100.55673 |  | 0.0535 |
| VASP | r2scan+rvv10 | 600 | Li6Ag4 | 15.980 | 62 | −100.67988 | −0.142 | 0.0527 |
| VASP | r2scan+rvv10 (spin) | 500 | Cu6Li1 | 11.522 | 15 | −67.38644 |  | 0.0407 |
| VASP | r2scan+rvv10 | 600 | Cu6Li1 | 11.385 | 19 | −67.29642 | 0.007 | 0.0022 |
| VASP | r2scan+rvv10 (spin) | 500 | Cu6Li1 | 11.385 | 60 | −67.37367 |  | 0.0219 |
| VASP | r2scan+rvv10 | 500 | Cu6Li1 | 11.385 | 60 | −67.37367 |  | 0.0215 |
| VASP | r2scan+rvv10 | 600 | Cu6Li1 | 11.385 | 96 | −67.31966 | −0.244 | 0.0290 |
| VASP | r2scan+rvv10 (spin) | 500 | Ag1Zn3Li4 | 14.665 | 9 | −61.67209 |  | 0.0511 |
| VASP | r2scan+rvv10 | 600 | Ag1Zn3Li4 | 14.486 | 15 | −62.09035 | −0.141 | 0.0101 |
| VASP | r2scan+rvv10 (spin) | 500 | Ag1Zn3Li4 | 14.486 | 30 | −61.86138 |  | 0.0762 |
| VASP | r2scan+rvv10 | 500 | Ag1Zn3Li4 | 14.486 | 30 | −61.86136 |  | 0.0744 |
| VASP | r2scan+rvv10 | 600 | Ag1Zn3Li4 | 14.486 | 50 | −61.92645 | 0.094 | 0.0137 |
| VASP | r2scan+rvv10 (spin) | 500 | Na4Li1I5 | 31.919 | 4 | −153.39644 |  | 0.0387 |
| VASP | r2scan+rvv10 | 600 | Na4Li1I5 | 31.469 | 4 | −153.41171 | −0.003 | 0.0059 |
| VASP | r2scan+rvv10 | 600 | Na4Li1I5 | 31.469 | 14 | −153.42865 | −0.014 | 0.0057 |
| VASP | r2scan+rvv10 (spin) | 500 | Li5Ag4 | 15.982 | 16 | −96.52200 |  | 0.0744 |
| VASP | r2scan+rvv10 | 600 | Li5Ag4 | 15.563 | 18 | −96.58654 | −0.002 | 0.0114 |
| VASP | r2scan+rvv10 (spin) | 500 | Li5Ag4 | 15.563 | 53 | −96.44336 |  | 0.0313 |
| VASP | r2scan+rvv10 | 500 | Li5Ag4 | 15.563 | 53 | −96.44337 |  | 0.0261 |
| VASP | r2scan+rvv10 | 600 | Li5Ag4 | 15.563 | 94 | −96.53671 | 0.004 | 0.0297 |
| VASP | r2scan+rvv10 (spin) | 500 | Cu4Li1 | 11.551 | 18 | −46.25878 |  | 0.0447 |
| VASP | r2scan+rvv10 | 600 | Cu4Li1 | 11.388 | 28 | −46.22945 | −0.019 | 0.0035 |
| VASP | r2scan+rvv10 (spin) | 500 | Cu4Li1 | 11.388 | 60 | −46.24398 |  | 0.0311 |
| VASP | r2scan+rvv10 | 500 | Cu4Li1 | 11.388 | 60 | −46.24398 |  | 0.0301 |
| VASP | r2scan+rvv10 | 600 | Cu4Li1 | 11.388 | 112 | −46.21006 | 0.200 | 0.0234 |
| VASP | r2scan+rvv10 (spin) | 500 | Li4Zn2Ag1 | 14.985 | 8 | −52.89328 |  | 0.1145 |
| VASP | r2scan+rvv10 (spin) | 600 | Li4Zn2Ag1 | 14.867 | 16 | −53.07494 | 0.047 | 0.0012 |
| VASP | r2scan+rvv10 (spin) | 600 | Li4Zn2Ag1 | 14.867 | 16 | −53.07494 | 0.036 | 0.0012 |
| VASP | r2scan+rvv10 (spin) | 500 | Li4Zn2Ag1 | 14.867 | 32 | −53.05278 |  | 0.1102 |
| VASP | r2scan+rvv10 | 500 | Li4Zn2Ag1 | 14.867 | 32 | −53.05278 |  | 0.1107 |
| VASP | r2scan+rvv10 | 600 | Li4Zn2Ag1 | 14.867 | 58 | −53.08125 | −0.060 | 0.0930 |
| VASP | r2scan+rvv10 (spin) | 500 | I6Na5Li1 | 32.044 | 8 | −183.97353 |  | 0.0233 |
| VASP | r2scan+rvv10 | 600 | I6Na5Li1 | 31.683 | 5 | −183.97356 | −0.005 | 0.0013 |
| VASP | r2scan+rvv10 | 600 | I6Na5Li1 | 31.683 | 24 | −183.99633 | −0.005 | 0.0014 |
| VASP | r2scan+rvv10 (spin) | 500 | Ag2Li2 | 15.945 | 12 | −46.17970 |  | 0.0000 |
| VASP | r2scan+rvv10 | 600 | Ag2Li2 | 15.832 | 21 | −46.16756 | −0.049 | 0.0000 |
| VASP | r2scan+rvv10 (spin) | 500 | Ag2Li2 | 15.832 | 48 | −46.18373 |  | 0.0000 |
| VASP | r2scan+rvv10 | 500 | Ag2Li2 | 15.832 | 48 | −46.18373 |  | 0.0000 |
| VASP | r2scan+rvv10 | 600 | Ag2Li2 | 15.832 | 180 | −46.22220 | −0.619 | 0.0000 |
| VASP | r2scan+rvv10 (spin) | 500 | Zn2Cu9 | 11.816 | 18 | −112.47261 |  | 0.0408 |
| VASP | r2scan+rvv10 | 600 | Zn2Cu9 | 11.622 | 23 | −112.47881 | 0.040 | 0.0030 |
| VASP | r2scan+rvv10 (spin) | 500 | Zn2Cu9 | 11.622 | 58 | −112.60069 |  | 0.0289 |
| VASP | r2scan+rvv10 | 500 | Zn2Cu9 | 11.622 | 58 | −112.60071 |  | 0.0283 |
| VASP | r2scan+rvv10 | 600 | Zn2Cu9 | 11.622 | 109 | −112.50033 | 0.020 | 0.0240 |
| VASP | r2scan+rvv10 (spin) | 500 | Li3Zn4Cu2 | 12.950 | 12 | −68.76909 |  | 0.1388 |
| VASP | r2scan+rvv10 | 600 | Li3Zn4Cu2 | 12.891 | 12 | −68.77655 | −0.026 | 0.0139 |
| VASP | r2scan+rvv10 (spin) | 500 | Li3Zn4Cu2 | 12.891 | 31 | −68.69611 |  | 0.1124 |
| VASP | r2scan+rvv10 | 500 | Li3Zn4Cu2 | 12.891 | 31 | −68.69611 |  | 0.1112 |
| VASP | r2scan+rvv10 | 600 | Li3Zn4Cu2 | 12.891 | 54 | −68.70987 | −0.201 | 0.1047 |
| VASP | r2scan+rvv10 (spin) | 500 | I4Na3Li1 | 31.479 | 8 | −122.79420 |  | 0.0031 |
| VASP | r2scan+rvv10 | 600 | I4Na3Li1 | 31.178 | 6 | −122.82014 | −0.006 | 0.0006 |
| VASP | r2scan+rvv10 | 600 | I4Na3Li1 | 31.178 | 24 | −122.83110 | 0.004 | 0.0009 |
| VASP | r2scan+rvv10 (spin) | 500 | Zn1Ag6Li5 | 15.505 | 10 | −143.33223 |  | 0.0493 |
| VASP | r2scan+rvv10 | 600 | Zn1Ag6Li5 | 15.112 | 20 | −143.19212 | −0.013 | 0.0045 |
| VASP | r2scan+rvv10 (spin) | 500 | Zn1Ag6Li5 | 15.112 | 44 | −142.86289 |  | 0.0354 |
| VASP | r2scan+rvv10 | 500 | Zn1Ag6Li5 | 15.112 | 44 | −142.86289 |  | 0.0396 |
| VASP | r2scan+rvv10 | 600 | Zn1Ag6Li5 | 15.112 | 78 | −143.04250 | 0.076 | 0.0335 |
| VASP | r2scan+rvv10 (spin) | 500 | Li1Zn4Cu15 | 11.860 | 6 | −197.78705 |  | 0.0528 |
| VASP | r2scan+rvv10 | 600 | Li1Zn4Cu15 | 11.700 | 10 | −197.32087 | 0.163 | 0.0009 |
| VASP | r2scan+rvv10 (spin) | 500 | Li1Zn4Cu15 | 11.700 | 20 | −197.48092 |  | 0.0365 |
| VASP | r2scan+rvv10 | 500 | Li1Zn4Cu15 | 11.700 | 20 | −197.48095 |  | 0.0402 |
| VASP | r2scan+rvv10 | 600 | Li1Zn4Cu15 | 11.700 | 40 | −197.36392 | −0.282 | 0.0153 |
| VASP | r2scan+rvv10 (spin) | 500 | Li1Zn2Cu1 | 12.719 | 10 | −32.23714 |  | 0.0000 |
| VASP | r2scan+rvv10 | 600 | Li1Zn2Cu1 | 12.630 | 16 | −32.23204 | −0.048 | 0.0000 |
| VASP | r2scan+rvv10 (spin) | 500 | Li1Zn2Cu1 | 12.630 | 29 | −32.29814 |  | 0.0000 |
| VASP | r2scan+rvv10 | 500 | Li1Zn2Cu1 | 12.630 | 29 | −32.29814 |  | 0.0000 |
| VASP | r2scan+rvv10 | 600 | Li1Zn2Cu1 | 12.630 | 84 | −32.28309 | −0.061 | 0.0000 |
| VASP | r2scan+rvv10 (spin) | 500 | Na2Li1I3 | 31.013 | 8 | −92.24505 |  | 0.0208 |
| VASP | r2scan+rvv10 | 600 | Na2Li1I3 | 30.695 | 6 | −92.24581 | −0.002 | 0.0023 |
| VASP | r2scan+rvv10 | 600 | Na2Li1I3 | 30.695 | 26 | −92.25493 | 0.005 | 0.0039 |
